# Searches of neighbouring compositions: Nb5Ag3Cl28

DFT here is VASP in r²SCAN+rVV10. “The potential” is a learned interatomic potential.

NbAgCl7, as DFT relaxed it:
P1; a 6.213, b 6.704, c 11.441, α 76.4, β 80.5, γ 88.9
Nb 0.160 0.647 0.737
Nb 0.834 0.324 0.266
Ag 0.285 0.322 0.506
Ag 0.698 0.816 0.492
Cl 0.452 0.108 0.932
Cl 0.549 0.921 0.077
Cl 0.995 0.327 0.784
Cl 0.140 0.528 0.228
Cl 0.617 0.602 0.329
Cl 0.498 0.484 0.659
Cl 0.271 0.613 0.921
Cl 0.738 0.426 0.077
Cl 0.848 0.821 0.779
Cl 0.010 0.038 0.226
Cl 0.495 0.119 0.343
Cl 0.372 0.964 0.660
Cl 0.095 0.694 0.522
Cl 0.887 0.212 0.482
Nb has 6 Cl at 2.27–2.50 Å; Ag has 6 Cl at 2.63–2.97 Å; Cl–Cl contacts of 2.00 Å.

The relaxation of NbAgCl7 on the coarser k-mesh, printed by the script:
step   energy/eV  volume/Å³  force/(eV/Å)  pressure/GPa  cycles
   1  -191.32537    455.111        0.3038          0.88       9
   2  -191.31926    464.273        0.2974          0.57      13
   3  -191.35248    455.961        0.0215          0.09      14
   4   -191.3532    457.547        0.0223         0.024      15
   5  -191.35427    456.661        0.0064         0.088      15

VASP's OSZICAR for NbAgCl7, on the final 4×4×2 k-mesh:
       N       E                     dE             d eps       ncg     rms          rms(c)
DAV:   1    -0.191374155219E+03   -0.19137E+03   -0.49592E+00  4560   0.108E+01    0.230E+01
DAV:   2    -0.191364667065E+03    0.94882E-02   -0.32306E-01  6600   0.469E+00    0.119E+01
DAV:   3    -0.191362315827E+03    0.23512E-02   -0.96596E-02  6928   0.270E+00    0.510E+00
DAV:   4    -0.191356545953E+03    0.57699E-02   -0.28944E-02  6512   0.154E+00    0.143E+00
DAV:   5    -0.191356839159E+03   -0.29321E-03   -0.44659E-03  6216   0.526E-01    0.479E-01
DAV:   6    -0.191356743465E+03    0.95694E-04   -0.14895E-03  6096   0.398E-01    0.199E-01
DAV:   7    -0.191356716112E+03    0.27353E-04   -0.33668E-04  6368   0.821E-02    0.551E-02
DAV:   8    -0.191356708764E+03    0.73480E-05   -0.89117E-05  5816   0.496E-02    0.448E-02
DAV:   9    -0.191356707414E+03    0.13503E-05   -0.33685E-06  3024   0.305E-02
   1 F= -.19135671E+03 E0= -.19135671E+03  d E =-.438843E-98

Nb2AgCl12, as DFT relaxed it:
P1; a 6.325, b 11.446, c 12.261, α 62.9, β 88.2, γ 87.8
Nb 0.086 0.786 0.208
Nb 0.555 0.302 0.652
Nb 0.074 0.724 0.845
Nb 0.060 0.282 0.198
Ag 0.058 0.142 0.869
Ag 0.562 0.385 0.954
Cl 0.814 0.421 0.686
Cl 0.896 0.604 0.332
Cl 0.228 0.337 0.330
Cl 0.935 0.917 0.702
Cl 0.388 0.489 0.511
Cl 0.213 0.825 0.357
Cl 0.661 0.808 0.518
Cl 0.226 0.500 0.018
Cl 0.376 0.813 0.870
Cl 0.926 0.093 0.341
Cl 0.336 0.332 0.814
Cl 0.783 0.920 0.166
Cl 0.917 0.255 0.028
Cl 0.916 0.751 0.019
Cl 0.273 0.167 0.658
Cl 0.225 0.656 0.711
Cl 0.262 0.967 0.045
Cl 0.748 0.256 0.516
Cl 0.365 0.659 0.191
Cl 0.688 0.105 0.828
Cl 0.485 0.952 0.525
Cl 0.769 0.417 0.181
Cl 0.374 0.187 0.163
Cl 0.763 0.609 0.858
Nb has 5 or 6 Cl at 2.25–2.69 Å; Ag has 5 Cl at 2.50–2.89 Å; Cl–Cl contacts of 1.99 Å.

The relaxation of Nb2AgCl12 on the coarser k-mesh, printed by the script:
step   energy/eV  volume/Å³  force/(eV/Å)  pressure/GPa  cycles
   1  -318.84564    781.711        0.3287         1.024      10
   2  -318.84746    797.447         0.324         0.747      15
   3  -318.90192     788.86        0.0824         0.132      14
   4  -318.90437    789.004        0.0705          0.03      15
   5  -318.90696    789.471        0.0076         0.096      15

VASP's OSZICAR for Nb2AgCl12, on the final 4×3×2 k-mesh:
       N       E                     dE             d eps       ncg     rms          rms(c)
DAV:   1    -0.319046520887E+03   -0.31905E+03   -0.85978E+00  5848   0.122E+01    0.335E+01
DAV:   2    -0.318973345063E+03    0.73176E-01   -0.49035E-01  7016   0.485E+00    0.175E+01
DAV:   3    -0.318979971437E+03   -0.66264E-02   -0.22127E-01  7308   0.300E+00    0.705E+00
DAV:   4    -0.318955898613E+03    0.24073E-01   -0.55969E-02  6848   0.172E+00    0.280E+00
DAV:   5    -0.318956636400E+03   -0.73779E-03   -0.11567E-02  6808   0.721E-01    0.746E-01
DAV:   6    -0.318957068267E+03   -0.43187E-03   -0.34897E-03  6728   0.397E-01    0.430E-01
DAV:   7    -0.318956987291E+03    0.80976E-04   -0.38535E-04  7096   0.118E-01    0.385E-01
DAV:   8    -0.318956931430E+03    0.55861E-04   -0.26134E-04  6752   0.595E-02    0.949E-02
DAV:   9    -0.318956926458E+03    0.49721E-05   -0.48156E-05  4536   0.365E-02
   1 F= -.31895693E+03 E0= -.31895693E+03  d E =-.531220E-55

NbCl4, as DFT relaxed it:
C2/m; a 11.756, b 6.802, c 8.183, α 90.0, β 132.0, γ 90.0
Nb 4g 0.000 0.781 0.000
Cl 4i 0.310 0.000 0.841
Cl 4i 0.717 0.500 0.182
Cl 8j 0.030 0.245 0.308
Nb has 6 Cl at 2.31–2.54 Å; Nb–Nb contacts of 2.99 Å.

The relaxation of NbCl4 on the coarser k-mesh, printed by the script:
step   energy/eV  volume/Å³  force/(eV/Å)  pressure/GPa  cycles
   1  -113.64678    277.908        0.0849        -0.781       9
   2  -113.68174     272.38        0.0772        -0.676      11
   3  -113.75304    259.929        0.0757        -0.432      12
   4  -113.79751    247.766        0.0587        -0.025      12
   5  -113.80212     240.83         0.027         0.179      12
   6  -113.80327    243.269        0.0049         0.087      13

VASP's OSZICAR for NbCl4, on the final 4×4×4 k-mesh:
       N       E                     dE             d eps       ncg     rms          rms(c)
DAV:   1    -0.113823484944E+03   -0.11382E+03   -0.27895E+00  3160   0.976E+00    0.246E+01
DAV:   2    -0.113811838933E+03    0.11646E-01   -0.14385E-01  3688   0.257E+00    0.120E+01
DAV:   3    -0.113804044612E+03    0.77943E-02   -0.64538E-02  3456   0.126E+00    0.353E+00
DAV:   4    -0.113804684360E+03   -0.63975E-03   -0.10981E-02  3512   0.600E-01    0.402E-01
DAV:   5    -0.113804763214E+03   -0.78855E-04   -0.71378E-04  3544   0.163E-01    0.216E-01
DAV:   6    -0.113804776569E+03   -0.13355E-04   -0.21800E-04  3688   0.968E-02    0.919E-02
DAV:   7    -0.113804766474E+03    0.10095E-04   -0.50477E-05  3392   0.333E-02    0.285E-02
DAV:   8    -0.113804766747E+03   -0.27314E-06   -0.11919E-05  2560   0.183E-02
   1 F= -.11380477E+03 E0= -.11380477E+03  d E =-.684579E-47

NbCl5, as DFT relaxed it:
P-1; a 6.119, b 6.692, c 9.107, α 108.8, β 90.8, γ 116.0
Nb 2i 0.392 0.277 0.277
Cl 2i 0.744 0.684 0.455
Cl 2i 0.622 0.120 0.353
Cl 2i 0.575 0.314 0.065
Cl 2i 0.192 0.493 0.253
Cl 2i 0.049 0.919 0.168
Nb has 6 Cl at 2.27–2.56 Å.

The relaxation of NbCl5 on the coarser k-mesh, printed by the script:
step   energy/eV  volume/Å³  force/(eV/Å)  pressure/GPa  cycles
   1   -127.8664    350.042        0.0472        -0.658       9
   2   -127.9012    343.087        0.0524        -0.554      12
   3  -127.97768    324.682        0.0407        -0.256      12
   4  -127.99893    310.945        0.0208         0.139      12
   5  -127.99912    311.791        0.0125         0.095      14

VASP's OSZICAR for NbCl5, on the final 4×4×3 k-mesh:
       N       E                     dE             d eps       ncg     rms          rms(c)
DAV:   1    -0.128047817464E+03   -0.12805E+03   -0.33238E+00  3646   0.964E+00    0.254E+01
DAV:   2    -0.128009901507E+03    0.37916E-01   -0.17600E-01  4472   0.306E+00    0.118E+01
DAV:   3    -0.128009353972E+03    0.54754E-03   -0.70759E-02  5064   0.206E+00    0.315E+00
DAV:   4    -0.128000308641E+03    0.90453E-02   -0.17984E-02  4656   0.113E+00    0.157E+00
DAV:   5    -0.128000651561E+03   -0.34292E-03   -0.27488E-03  4032   0.301E-01    0.532E-01
DAV:   6    -0.128000878866E+03   -0.22730E-03   -0.12856E-03  4160   0.163E-01    0.121E-01
DAV:   7    -0.128000791350E+03    0.87516E-04   -0.91369E-05  4648   0.734E-02    0.135E-01
DAV:   8    -0.128000788501E+03    0.28493E-05   -0.16161E-04  4056   0.458E-02    0.127E-02
DAV:   9    -0.128000788293E+03    0.20724E-06   -0.99159E-06  3016   0.195E-02
   1 F= -.12800079E+03 E0= -.12800079E+03  d E =-.140423E-15

AgCl, as DFT relaxed it:
Fm-3m; a 5.501, b 5.501, c 5.501, α 90.0, β 90.0, γ 90.0
Ag 4a 0.000 0.000 0.000
Cl 4b 0.500 0.000 0.000
Ag has 6 Cl at 2.75 Å.

The relaxation of AgCl on the coarser k-mesh, printed by the script:
step  energy/eV  volume/Å³  force/(eV/Å)  pressure/GPa  cycles
   1  -25.82283     42.888             0        -1.427       8
   2  -25.82828     42.036             0        -0.418      12
   3   -25.8289     41.613             0         0.152      11

VASP's OSZICAR for AgCl, on the final 7×7×7 k-mesh:
       N       E                     dE             d eps       ncg     rms          rms(c)
DAV:   1    -0.258388769319E+02   -0.25839E+02   -0.69300E-01  1616   0.733E+00    0.960E-01
DAV:   2    -0.258319063663E+02    0.69706E-02   -0.34863E-02  1920   0.233E+00    0.648E-01
DAV:   3    -0.258307512688E+02    0.11551E-02   -0.31037E-03  1952   0.574E-01    0.261E-01
DAV:   4    -0.258305817117E+02    0.16956E-03   -0.91029E-04  1888   0.461E-01    0.364E-02
DAV:   5    -0.258305671997E+02    0.14512E-04   -0.91337E-05  1968   0.148E-01    0.170E-02
DAV:   6    -0.258305713886E+02   -0.41889E-05   -0.65611E-06  1952   0.157E-02    0.820E-03
DAV:   7    -0.258305731104E+02   -0.17218E-05   -0.80795E-07  1744   0.570E-03    0.143E-03
DAV:   8    -0.258305731212E+02   -0.10714E-07   -0.10670E-07  1184   0.411E-03
   1 F= -.25830573E+02 E0= -.25830573E+02  d E =-.128930E-15

Cl, as DFT relaxed it:
Cmce; a 6.240, b 4.033, c 8.147, α 90.0, β 90.0, γ 90.0
Cl 8f 0.500 0.624 0.607
Cl–Cl contacts of 2.01 Å.

The relaxation of Cl on the coarser k-mesh, printed by the script:
step  energy/eV  volume/Å³  force/(eV/Å)  pressure/GPa  cycles
   1  -23.66124    116.635        0.1035        -0.863       8
   2  -23.67282    114.316        0.1078        -0.774       8
   3  -23.70337    108.777        0.0908        -0.521      10
   4  -23.72054    104.016        0.0641        -0.187       9
   5  -23.72229    101.725        0.0062         0.141       8
   6  -23.72254    102.509        0.0015         0.087      10

VASP's OSZICAR for Cl, on the final 10×10×4 k-mesh:
       N       E                     dE             d eps       ncg     rms          rms(c)
DAV:   1    -0.237253834273E+02   -0.23725E+02   -0.67795E-01  6016   0.501E+00    0.147E+00
DAV:   2    -0.237227980516E+02    0.25854E-02   -0.18801E-02  8072   0.640E-01    0.880E-01
DAV:   3    -0.237225811953E+02    0.21686E-03   -0.40107E-03  7096   0.297E-01    0.803E-02
DAV:   4    -0.237225615765E+02    0.19619E-04   -0.32160E-04  7400   0.830E-02    0.334E-02
DAV:   5    -0.237225591882E+02    0.23884E-05   -0.34636E-05  7776   0.254E-02    0.232E-02
DAV:   6    -0.237225604583E+02   -0.12701E-05   -0.29914E-06  7424   0.112E-02    0.831E-03
DAV:   7    -0.237225612304E+02   -0.77212E-06   -0.10782E-06  4920   0.471E-03
   1 F= -.23722561E+02 E0= -.23722561E+02  d E =-.555138E-15

Nb3Cl8, as DFT relaxed it:
P-3m1; a 6.740, b 6.740, c 12.228, α 90.0, β 90.0, γ 120.0
Nb 6i 0.528 0.057 0.247
Cl 2d 0.667 0.333 0.097
Cl 2d 0.333 0.667 0.357
Cl 6i 0.672 0.836 0.136
Cl 6i 0.336 0.168 0.381
Nb has 6 Cl at 2.43–2.65 Å; Nb–Nb contacts of 2.80 Å.

The relaxation of Nb3Cl8 on the coarser k-mesh, printed by the script:
step   energy/eV  volume/Å³  force/(eV/Å)  pressure/GPa  cycles
   1  -283.31622    517.192        0.0797        -1.031      21
   2  -283.38672    506.886        0.0703        -0.709      14
   3  -283.43926    497.458         0.057        -0.466      14
   4  -283.47284    487.665        0.0391        -0.163      15
   5  -283.48012    481.072        0.0112         0.106      13

VASP's OSZICAR for Nb3Cl8, on the final 4×4×2 k-mesh:
       N       E                     dE             d eps       ncg     rms          rms(c)
DAV:   1     0.172755018319E+04    0.17276E+04   -0.10469E+05  3992   0.163E+03
DAV:   2    -0.149456860101E+03   -0.18770E+04   -0.18089E+04  6472   0.550E+02
DAV:   3    -0.360927002854E+03   -0.21147E+03   -0.20934E+03  5832   0.162E+02
DAV:   4    -0.369233348305E+03   -0.83063E+01   -0.82224E+01  6264   0.431E+01
DAV:   5    -0.369477948050E+03   -0.24460E+00   -0.24169E+00  6232   0.679E+00
DAV:   6    -0.369489386271E+03   -0.11438E-01   -0.11349E-01  6304   0.134E+00    0.230E+02
DAV:   7    -0.285940243489E+03    0.83549E+02   -0.14826E+01  5880   0.170E+01    0.969E+01
DAV:   8    -0.283744097373E+03    0.21961E+01   -0.50794E+00  6080   0.764E+00    0.417E+01
DAV:   9    -0.283150113609E+03    0.59398E+00   -0.32707E+00  6312   0.634E+00    0.267E+01
DAV:  10    -0.283374330227E+03   -0.22422E+00   -0.99958E-01  5928   0.327E+00    0.114E+01
DAV:  11    -0.283465238815E+03   -0.90909E-01   -0.33670E-01  5536   0.261E+00    0.777E+00
DAV:  12    -0.283482752850E+03   -0.17514E-01   -0.11127E-01  5896   0.114E+00    0.813E+00
DAV:  13    -0.283483410487E+03   -0.65764E-03   -0.52644E-03  5904   0.310E-01    0.715E+00
DAV:  14    -0.283484219212E+03   -0.80873E-03   -0.25411E-02  5464   0.512E-01    0.168E+00
DAV:  15    -0.283485252714E+03   -0.10335E-02   -0.55089E-03  5488   0.304E-01    0.308E-01
DAV:  16    -0.283485262055E+03   -0.93407E-05   -0.18948E-04  5960   0.617E-02    0.269E-01
DAV:  17    -0.283485239282E+03    0.22773E-04   -0.47198E-04  5408   0.752E-02    0.244E-01
DAV:  18    -0.283485245232E+03   -0.59494E-05   -0.11755E-04  5216   0.380E-02    0.109E-01
DAV:  19    -0.283485246457E+03   -0.12254E-05   -0.15138E-05  3472   0.169E-02
   1 F= -.28348525E+03 E0= -.28348525E+03  d E =-.169941E-12  mag=     1.9996

The lowest states of the two searches for NbCl4, in the potential:
group  atoms  Å³/atom  meV/atom
C2/m      10    23.89       0.0
C2/m      10    23.90       0.0
Cmc21     20    23.89       0.4
Cmc21     20    23.89       0.4
C2/m      20    23.93       0.8
P-1       20    24.01       1.2
P1        30    23.99       1.3
C2/m      10    23.95       1.3
C2/m      10    23.97       1.3
C2/m      30    23.95       1.4
P-1       20    23.92       1.5
P2/m      10    23.95       1.7

The lowest of them:
C2/m; a 11.653, b 6.788, c 8.110, α 90.0, β 131.9, γ 90.0
Nb 4h 0.000 0.779 0.500
Cl 4i 0.809 0.500 0.340
Cl 4i 0.717 0.500 0.682
Cl 8j 0.030 0.244 0.809
Nb has 6 Cl at 2.29–2.52 Å; Nb–Nb contacts of 3.00 Å.

The lowest states of the two searches for AgCl2, in the potential:
group  atoms  Å³/atom  meV/atom
P21/c     12    24.12       0.0
C2/m       6    23.95       0.2
C2/m       6    23.95       0.2
P21/c     12    24.13       0.2
C2/c      12    24.13       5.3
Cc        24    24.05       5.5
P1        24    24.14       5.8
P-1       24    24.09       6.0
P-1       24    24.21       6.1
P1        12    24.03       7.1
P1        12    23.80       7.7
P-1       24    24.05       8.8

The lowest of them:
P21/c; a 10.263, b 3.810, c 7.615, α 90.0, β 103.5, γ 90.0
Ag 4e 0.636 0.758 0.422
Cl 4e 0.646 0.293 0.672
Cl 4e 0.916 0.420 0.412
Ag has 5 Cl at 2.58–2.85 Å; Cl–Cl contacts of 2.00 Å.

The lowest states of the two searches for NbAgCl7, in the potential:
group  atoms  Å³/atom  meV/atom
P1        18    25.28       0.0
P1        18    25.27       0.0
P-1       18    25.79       1.1
P-1       18    25.77       1.1
P1        18    25.75       1.5
P-1       18    25.43       1.7
P-1       18    25.46       1.8
P-1       36    25.86       1.9
P-1       36    25.86       1.9
P-1       18    25.84       1.9
P-1       18    25.86       1.9
P-1       18    25.81       1.9

The lowest of them:
P1; a 6.189, b 6.697, c 11.439, α 76.7, β 80.7, γ 88.9
Nb 0.155 0.649 0.738
Nb 0.839 0.323 0.266
Ag 0.292 0.323 0.501
Ag 0.693 0.812 0.496
Cl 0.449 0.109 0.934
Cl 0.551 0.919 0.075
Cl 0.986 0.334 0.782
Cl 0.142 0.528 0.227
Cl 0.619 0.597 0.329
Cl 0.490 0.482 0.660
Cl 0.269 0.612 0.919
Cl 0.738 0.420 0.079
Cl 0.847 0.826 0.779
Cl 0.017 0.038 0.228
Cl 0.502 0.114 0.343
Cl 0.370 0.962 0.663
Cl 0.094 0.699 0.523
Cl 0.890 0.217 0.480
Nb has 6 Cl at 2.26–2.48 Å; Ag has 6 Cl at 2.63–2.95 Å; Cl–Cl contacts of 1.99 Å.

The lowest states of the two searches for Nb2AgCl12, in the potential:
group  atoms  Å³/atom  meV/atom
P1        30    26.06       0.0
P1        30    26.17       0.7
P1        30    25.74       1.1
P1        30    26.02       1.6
P1        30    25.89       2.2
P1        30    26.37       2.5
P-1       30    26.83       6.3
P1        30    25.65       6.3
P-1       30    27.05       6.4
P1        30    26.35       6.4
P1        30    26.60       7.0
P1        30    26.67       7.0

The lowest of them:
P1; a 6.251, b 11.430, c 12.293, α 63.0, β 88.4, γ 87.9
Nb 0.087 0.786 0.207
Nb 0.552 0.304 0.647
Nb 0.078 0.723 0.848
Nb 0.059 0.284 0.198
Ag 0.057 0.139 0.872
Ag 0.552 0.377 0.951
Cl 0.806 0.424 0.684
Cl 0.892 0.606 0.329
Cl 0.231 0.339 0.328
Cl 0.936 0.915 0.709
Cl 0.382 0.488 0.507
Cl 0.213 0.825 0.356
Cl 0.665 0.808 0.521
Cl 0.233 0.499 0.021
Cl 0.381 0.809 0.876
Cl 0.920 0.097 0.338
Cl 0.324 0.334 0.805
Cl 0.787 0.923 0.163
Cl 0.919 0.260 0.027
Cl 0.918 0.749 0.022
Cl 0.273 0.168 0.653
Cl 0.230 0.656 0.715
Cl 0.269 0.964 0.046
Cl 0.753 0.258 0.515
Cl 0.369 0.659 0.193
Cl 0.684 0.109 0.824
Cl 0.485 0.952 0.528
Cl 0.768 0.419 0.180
Cl 0.372 0.184 0.166
Cl 0.769 0.606 0.864
Nb has 5 or 6 Cl at 2.24–2.67 Å; Ag has 5 Cl at 2.50–2.91 Å; Cl–Cl contacts of 1.99 Å.
